# Powder patterns and thermal motion: Hg2Ge3Ru3Pb4F44, polymorph S105

DFT here is VASP in r²SCAN+rVV10.

The nominal charges in Hg2Ge3Ru3Pb4F44 are Hg +2, Ge +4, Ru +4, Pb +4 and F -1.

Conventional cell of polymorph S105 at 300 K, from DFT's static cell and the learned potential's expansion by zero-point and thermal motion together
| Space group | a (Å) | b | c | α (°) | β | γ |
| --- | --- | --- | --- | --- | --- | --- |
| P1 | 7.881 | 7.988 | 13.762 | 100.8 | 92.4 | 98.3 |

Its highest X-ray peaks from 2θ = 3.1° to 70°, simulated for a wavelength of 1.5406 Å and lines 0.12° wide, each given by the reflection that adds the most at its top, and how far the learned potential's own cell would shift that
| h k l | d (Å) | 2θ (°) | Peak's height (highest = 100) | Shift in 2θ (°) |
| --- | --- | --- | --- | --- |
| 1 1 1 | 4.520 | 19.62 | 45 | −0.24 |
| 1 1 −2 | 4.465 | 19.87 | 100 | −0.23 |
| 0 2 0 | 3.875 | 22.93 | 50 | 0.00 |
| 2 −1 0 | 3.716 | 23.93 | 76 | −0.14 |
| 2 0 −2 | 3.477 | 25.60 | 45 | −0.29 |
| 2 0 2 | 3.270 | 27.25 | 74 | −0.35 |

Mean square displacements in S105 at 300 K, in the learned potential (Å²)
| F | Ge | Ru | Hg | Pb |
| --- | --- | --- | --- | --- |
| 0.0329 | 0.0142 | 0.0186 | 0.0206 | 0.0153 |

Limits and warnings
Texture, absorption, anomalous scattering and diffuse scattering are left out.
The neutron pattern is the nuclei's alone, with no magnetic lines.
Neutrons are strongly absorbed by natural Hg, and that absorption is left out.
In S105 51% of the rms force at 600 K isn't harmonic, so its values at that temperature and above are rough.
For Hg in S105 44% of the rms force isn't harmonic at 300 K, so that element's motion is rough from there.
No separate long-range electric term is added to the phonons, so the splitting of longitudinal from transverse optical modes is missing at Γ and rough near it.


The expansion behind the warm cell proved to hang on the size of the strains used to find it, so that cell and its lines' angles
  are rough.